# Phonons of S1 in DFT: Dy3Au4F13

Calculated with VASP (r²SCAN+rVV10) and phonopy.

## The displacements

| Run | Atom | Displacement (Å) | Energy above the undisplaced cell (meV) | Restoring force over displacement (eV/Å²) | Electronic steps |
| --- | --- | --- | --- | --- | --- |
| 1 | F 1 | −0.0108 −0.0168 0.0000 | 1.40 | 6.661 | 11 |
| 2 | F 1 | −0.0108 0.0168 0.0000 | 2.38 | 12.102 | 11 |
| 3 | F 1 | 0.0023 0.0000 −0.0199 | 1.61 | 7.003 | 11 |
| 4 | F 3 | −0.0108 −0.0168 0.0000 | 2.39 | 12.010 | 11 |
| 5 | F 3 | −0.0108 0.0168 0.0000 | 1.39 | 6.655 | 11 |
| 6 | F 3 | 0.0023 0.0000 −0.0199 | 1.38 | 7.956 | 11 |
| 7 | F 5 | −0.0108 −0.0168 0.0000 | 2.48 | 12.550 | 11 |
| 8 | F 5 | −0.0108 0.0168 0.0000 | 1.28 | 6.286 | 11 |
| 9 | F 5 | 0.0023 0.0000 −0.0199 | 0.92 | 5.150 | 11 |
| 10 | F 7 | −0.0108 −0.0168 0.0000 | 1.26 | 6.299 | 11 |
| 11 | F 7 | −0.0108 0.0168 0.0000 | 2.49 | 12.543 | 11 |
| 12 | F 7 | 0.0023 0.0000 −0.0199 | 1.36 | 6.139 | 11 |
| 13 | F 9 | −0.0108 −0.0168 0.0000 | 2.53 | 12.785 | 11 |
| 14 | F 9 | −0.0108 0.0168 0.0000 | 1.43 | 6.969 | 11 |
| 15 | F 9 | 0.0023 0.0000 −0.0199 | 1.62 | 7.460 | 11 |
| 16 | F 13 | −0.0108 −0.0168 0.0000 | 2.54 | 12.821 | 11 |
| 17 | F 13 | −0.0108 0.0168 0.0000 | 1.41 | 6.940 | 11 |
| 18 | F 13 | 0.0023 0.0000 −0.0199 | 1.50 | 8.110 | 11 |
| 19 | F 17 | −0.0108 −0.0168 0.0000 | 0.85 | 5.206 | 11 |
| 20 | F 17 | 0.0023 0.0000 −0.0199 | 1.23 | 5.916 | 11 |
| 21 | F 19 | −0.0108 −0.0168 0.0000 | 0.84 | 5.139 | 11 |
| 22 | F 19 | 0.0023 0.0000 −0.0199 | 1.32 | 6.425 | 11 |
| 23 | F 25 | −0.0108 −0.0168 0.0000 | 1.19 | 5.451 | 11 |
| 24 | F 25 | 0.0023 0.0000 −0.0199 | 2.45 | 7.579 | 11 |
| 25 | F 27 | −0.0108 −0.0168 0.0000 | 1.11 | 6.038 | 11 |
| 26 | F 27 | 0.0023 0.0000 −0.0199 | 2.00 | 9.179 | 11 |
| 27 | F 29 | −0.0108 −0.0168 0.0000 | 2.41 | 11.766 | 11 |
| 28 | F 29 | −0.0108 0.0168 0.0000 | 2.88 | 13.539 | 11 |
| 29 | F 29 | 0.0023 0.0000 −0.0199 | 0.90 | 4.452 | 11 |
| 30 | F 33 | −0.0108 −0.0168 0.0000 | 0.57 | 3.502 | 11 |
| 31 | F 33 | 0.0023 0.0000 −0.0199 | 2.32 | 8.709 | 11 |
| 32 | F 37 | −0.0108 −0.0168 0.0000 | 2.84 | 13.646 | 11 |
| 33 | F 37 | −0.0108 0.0168 0.0000 | 2.42 | 11.689 | 11 |
| 34 | F 37 | 0.0023 0.0000 −0.0199 | 0.89 | 4.350 | 11 |
| 35 | F 39 | −0.0108 −0.0168 0.0000 | 1.17 | 5.368 | 11 |
| 36 | F 39 | 0.0023 0.0000 −0.0199 | 1.18 | 11.979 | 11 |
| 37 | F 41 | −0.0108 −0.0168 0.0000 | 1.08 | 5.408 | 11 |
| 38 | F 41 | 0.0023 0.0000 −0.0199 | 1.82 | 7.880 | 11 |
| 39 | F 43 | −0.0108 −0.0168 0.0000 | 1.08 | 5.519 | 11 |
| 40 | F 43 | 0.0023 0.0000 −0.0199 | 1.15 | 6.477 | 11 |
| 41 | F 45 | −0.0108 −0.0168 0.0000 | 1.12 | 6.043 | 11 |
| 42 | F 45 | 0.0023 0.0000 −0.0199 | 2.50 | 13.121 | 11 |
| 43 | F 51 | −0.0108 −0.0168 0.0000 | 0.56 | 3.512 | 11 |
| 44 | F 51 | 0.0023 0.0000 −0.0199 | 1.64 | 8.063 | 11 |
| 45 | Dy 53 | −0.0108 −0.0168 0.0000 | 3.51 | 17.141 | 11 |
| 46 | Dy 53 | 0.0023 0.0000 −0.0199 | 3.46 | 15.092 | 11 |
| 47 | Dy 55 | −0.0108 −0.0168 0.0000 | 3.48 | 17.158 | 11 |
| 48 | Dy 55 | 0.0023 0.0000 −0.0199 | 2.32 | 13.872 | 11 |
| 49 | Dy 57 | −0.0108 −0.0168 0.0000 | 3.36 | 16.786 | 11 |
| 50 | Dy 57 | 0.0023 0.0000 −0.0199 | 4.03 | 18.218 | 11 |
| 51 | Dy 59 | −0.0108 −0.0168 0.0000 | 3.37 | 16.766 | 11 |
| 52 | Dy 59 | 0.0023 0.0000 −0.0199 | 3.71 | 19.566 | 11 |
| 53 | Dy 61 | −0.0108 −0.0168 0.0000 | 3.45 | 16.300 | 11 |
| 54 | Dy 61 | 0.0023 0.0000 −0.0199 | 3.29 | 18.139 | 11 |
| 55 | Dy 63 | −0.0108 −0.0168 0.0000 | 3.47 | 16.311 | 11 |
| 56 | Dy 63 | 0.0023 0.0000 −0.0199 | 3.78 | 17.311 | 11 |
| 57 | Au 65 | −0.0108 −0.0168 0.0000 | 7.56 | 38.614 | 11 |
| 58 | Au 65 | 0.0023 0.0000 −0.0199 | 4.00 | 21.543 | 11 |
| 59 | Au 67 | −0.0108 −0.0168 0.0000 | 7.53 | 38.597 | 11 |
| 60 | Au 67 | 0.0023 0.0000 −0.0199 | 6.78 | 30.195 | 11 |
| 61 | Au 69 | −0.0108 −0.0168 0.0000 | 0.96 | 3.759 | 11 |
| 62 | Au 69 | 0.0023 0.0000 −0.0199 | 4.38 | 16.946 | 11 |
| 63 | Au 71 | −0.0108 −0.0168 0.0000 | 1.12 | 6.153 | 11 |
| 64 | Au 71 | 0.0023 0.0000 −0.0199 | 3.58 | 3.885 | 11 |
| 65 | Au 73 | −0.0108 −0.0168 0.0000 | 1.48 | 7.965 | 11 |
| 66 | Au 73 | −0.0108 0.0168 0.0000 | 1.47 | 7.951 | 11 |
| 67 | Au 73 | 0.0023 0.0000 −0.0199 | 1.20 | 6.125 | 11 |
| 68 | Au 77 | −0.0108 −0.0168 0.0000 | 0.98 | 3.752 | 11 |
| 69 | Au 77 | 0.0023 0.0000 −0.0199 | 1.45 | 16.588 | 11 |
| 70 | Au 79 | −0.0108 −0.0168 0.0000 | 1.19 | 6.114 | 11 |
| 71 | Au 79 | 0.0023 0.0000 −0.0199 | −2.26 | 3.667 | 11 |
| 72 | F 1 | 0.0108 0.0168 −0.0000 | 1.29 | 6.771 | 11 |
| 73 | F 1 | 0.0108 −0.0168 −0.0000 | 2.48 | 12.111 | 11 |
| 74 | F 1 | −0.0023 0.0000 0.0199 | 1.27 | 7.359 | 11 |
| 75 | F 3 | 0.0108 0.0168 −0.0000 | 2.47 | 12.175 | 11 |
| 76 | F 3 | 0.0108 −0.0168 −0.0000 | 1.29 | 6.678 | 11 |
| 77 | F 3 | −0.0023 0.0000 0.0199 | 1.77 | 7.798 | 11 |
| 78 | F 5 | 0.0108 0.0168 −0.0000 | 2.63 | 12.980 | 11 |
| 79 | F 5 | 0.0108 −0.0168 −0.0000 | 1.22 | 6.158 | 11 |
| 80 | F 5 | −0.0023 0.0000 0.0199 | 1.17 | 5.333 | 11 |
| 81 | F 7 | 0.0108 0.0168 −0.0000 | 1.23 | 6.164 | 11 |
| 82 | F 7 | 0.0108 −0.0168 −0.0000 | 2.63 | 12.982 | 11 |
| 83 | F 7 | −0.0023 0.0000 0.0199 | 1.11 | 6.218 | 11 |
| 84 | F 9 | 0.0108 0.0168 −0.0000 | 2.56 | 12.573 | 11 |
| 85 | F 9 | 0.0108 −0.0168 −0.0000 | 1.38 | 7.032 | 11 |
| 86 | F 9 | −0.0023 0.0000 0.0199 | 1.34 | 7.309 | 11 |
| 87 | F 13 | 0.0108 0.0168 −0.0000 | 2.57 | 12.617 | 11 |
| 88 | F 13 | 0.0108 −0.0168 −0.0000 | 1.37 | 6.984 | 11 |
| 89 | F 13 | −0.0023 0.0000 0.0199 | 1.82 | 8.482 | 11 |
| 90 | F 17 | 0.0108 0.0168 −0.0000 | 1.22 | 5.157 | 11 |
| 91 | F 17 | −0.0023 0.0000 0.0199 | 1.11 | 5.786 | 11 |
| 92 | F 19 | 0.0108 0.0168 −0.0000 | 1.21 | 5.128 | 11 |
| 93 | F 19 | −0.0023 0.0000 0.0199 | 1.28 | 6.613 | 11 |
| 94 | F 25 | 0.0108 0.0168 −0.0000 | 0.99 | 5.447 | 11 |
| 95 | F 25 | −0.0023 0.0000 0.0199 | 0.61 | 7.730 | 11 |
| 96 | F 27 | 0.0108 0.0168 −0.0000 | 1.31 | 6.019 | 11 |
| 97 | F 27 | −0.0023 0.0000 0.0199 | 1.66 | 9.162 | 11 |
| 98 | F 29 | 0.0108 0.0168 −0.0000 | 2.48 | 12.693 | 11 |
| 99 | F 29 | 0.0108 −0.0168 −0.0000 | 2.34 | 12.540 | 11 |
| 100 | F 29 | −0.0023 0.0000 0.0199 | 0.83 | 4.249 | 11 |
| 101 | F 33 | 0.0108 0.0168 −0.0000 | 0.83 | 3.473 | 11 |
| 102 | F 33 | −0.0023 0.0000 0.0199 | 1.02 | 8.021 | 11 |
| 103 | F 37 | 0.0108 0.0168 −0.0000 | 2.40 | 12.538 | 11 |
| 104 | F 37 | 0.0108 −0.0168 −0.0000 | 2.47 | 12.768 | 11 |
| 105 | F 37 | −0.0023 0.0000 0.0199 | 0.93 | 4.666 | 11 |
| 106 | F 39 | 0.0108 0.0168 −0.0000 | 1.01 | 5.513 | 11 |
| 107 | F 39 | −0.0023 0.0000 0.0199 | 3.42 | 11.034 | 11 |
| 108 | F 41 | 0.0108 0.0168 −0.0000 | 1.10 | 5.444 | 11 |
| 109 | F 41 | −0.0023 0.0000 0.0199 | 1.26 | 7.562 | 11 |
| 110 | F 43 | 0.0108 0.0168 −0.0000 | 1.11 | 5.438 | 11 |
| 111 | F 43 | −0.0023 0.0000 0.0199 | 1.53 | 6.956 | 11 |
| 112 | F 45 | 0.0108 0.0168 −0.0000 | 1.27 | 5.922 | 11 |
| 113 | F 45 | −0.0023 0.0000 0.0199 | 2.87 | 13.795 | 11 |
| 114 | F 51 | 0.0108 0.0168 −0.0000 | 0.83 | 3.462 | 11 |
| 115 | F 51 | −0.0023 0.0000 0.0199 | 1.65 | 8.417 | 11 |
| 116 | Dy 53 | 0.0108 0.0168 −0.0000 | 3.28 | 16.767 | 11 |
| 117 | Dy 53 | −0.0023 0.0000 0.0199 | 2.50 | 14.687 | 11 |
| 118 | Dy 55 | 0.0108 0.0168 −0.0000 | 3.31 | 16.786 | 11 |
| 119 | Dy 55 | −0.0023 0.0000 0.0199 | 3.27 | 14.139 | 11 |
| 120 | Dy 57 | 0.0108 0.0168 −0.0000 | 3.44 | 17.038 | 11 |
| 121 | Dy 57 | −0.0023 0.0000 0.0199 | 3.34 | 18.453 | 11 |
| 122 | Dy 59 | 0.0108 0.0168 −0.0000 | 3.43 | 17.021 | 11 |
| 123 | Dy 59 | −0.0023 0.0000 0.0199 | 4.15 | 19.544 | 11 |
| 124 | Dy 61 | 0.0108 0.0168 −0.0000 | 3.08 | 16.154 | 11 |
| 125 | Dy 61 | −0.0023 0.0000 0.0199 | 4.02 | 18.309 | 11 |
| 126 | Dy 63 | 0.0108 0.0168 −0.0000 | 3.05 | 16.162 | 11 |
| 127 | Dy 63 | −0.0023 0.0000 0.0199 | 3.07 | 16.878 | 11 |
| 128 | Au 65 | 0.0108 0.0168 −0.0000 | 7.90 | 38.738 | 11 |
| 129 | Au 65 | −0.0023 0.0000 0.0199 | 4.62 | 21.593 | 11 |
| 130 | Au 67 | 0.0108 0.0168 −0.0000 | 7.94 | 38.766 | 11 |
| 131 | Au 67 | −0.0023 0.0000 0.0199 | 5.31 | 30.318 | 11 |
| 132 | Au 69 | 0.0108 0.0168 −0.0000 | 0.53 | 3.699 | 11 |
| 133 | Au 69 | −0.0023 0.0000 0.0199 | 2.41 | 17.002 | 11 |
| 134 | Au 71 | 0.0108 0.0168 −0.0000 | 1.34 | 6.184 | 11 |
| 135 | Au 71 | −0.0023 0.0000 0.0199 | −2.08 | 3.646 | 11 |
| 136 | Au 73 | 0.0108 0.0168 −0.0000 | 1.69 | 7.930 | 11 |
| 137 | Au 73 | 0.0108 −0.0168 −0.0000 | 1.69 | 7.916 | 11 |
| 138 | Au 73 | −0.0023 0.0000 0.0199 | 1.23 | 6.068 | 11 |
| 139 | Au 77 | 0.0108 0.0168 −0.0000 | 0.50 | 3.716 | 11 |
| 140 | Au 77 | −0.0023 0.0000 0.0199 | 5.12 | 16.338 | 11 |
| 141 | Au 79 | 0.0108 0.0168 −0.0000 | 1.26 | 6.200 | 11 |
| 142 | Au 79 | −0.0023 0.0000 0.0199 | 3.76 | 3.839 | 11 |

## The run that the report quotes

```
DAV:   5    -0.155808917706E+04    0.10155E-02   -0.33796E-02  8192   0.145E+00    0.518E-01
DAV:   6    -0.155808931415E+04   -0.13710E-03   -0.79239E-03  8544   0.522E-01    0.360E-01
DAV:   7    -0.155808932237E+04   -0.82157E-05   -0.74465E-04  8536   0.144E-01    0.255E-01
DAV:   8    -0.155808929520E+04    0.27166E-04   -0.17741E-04  8424   0.595E-02    0.102E-01
DAV:   9    -0.155808927437E+04    0.20832E-04   -0.35541E-05  6656   0.684E-02    0.322E-02
DAV:  10    -0.155808927482E+04   -0.44837E-06   -0.94244E-05  7200   0.473E-02    0.278E-02
DAV:  11    -0.155808927466E+04    0.15736E-06   -0.20916E-05  5368   0.251E-02
   1 F= -.15580893E+04 E0= -.15580889E+04  d E =-.671223E-03
```

```
  FREE ENERGIE OF THE ION-ELECTRON SYSTEM (eV)
  ---------------------------------------------------
  free  energy   TOTEN  =     -1558.08927466 eV

  energy  without entropy=    -1558.08860344  energy(sigma->0) =    -1558.08893905
 POSITION                                       TOTAL-FORCE (eV/Angst)
 -----------------------------------------------------------------------------------
     -4.77492      2.09615     -2.74315        -0.000082      0.003910      0.009451
     -4.77492     -4.57766     -2.74315        -0.000111      0.003912      0.009370
     -4.77451      1.24085    -16.02217         0.003266      0.000312     -0.009513
     -0.47054      1.24085    -16.02462        -0.003677     -0.005328     -0.008556
     -2.64122      4.64602    -14.97933        -0.004561     -0.005642     -0.007291
     -2.64122     -2.02779    -14.97933         0.006158      0.007665     -0.002921
     -2.64288     -1.30927     -3.78817        -0.001814      0.000806      0.007022
     -6.94685     -1.30927     -3.78572        -0.001807      0.000770      0.006992
     -3.76117     -1.25227     -0.61237         0.000231     -0.001988      0.007495
     -3.76117      5.42154     -0.61237         0.000018     -0.002236      0.007127
     -3.76117     -5.42154     -0.61237         0.000230      0.002198      0.007105
     -3.76117      1.25227     -0.61237         0.000052      0.002013      0.007438
     -3.76231      2.08471    -18.15397         0.000049     -0.001364     -0.005582
      0.54166      2.08471    -18.15642        -0.000393     -0.002508     -0.007008
      0.54166     -2.08471    -18.15642        -0.000534      0.001403     -0.004944
     -3.76231     -2.08471    -18.15397         0.000243      0.002755     -0.007158
     -1.72800     -3.33691    -17.24363        -0.015639      0.001266      0.001167
     -1.72800      3.33691    -17.24363        -0.019202     -0.000352      0.000931
     -6.03161     -0.00000     -1.52298        -0.017158      0.000057      0.000990
     -1.72764      0.00000     -1.52543        -0.017389     -0.000042      0.001184
     -2.64122      2.02779    -14.97933        -0.005381      0.002419     -0.004768
     -2.64122     -4.64602    -14.97933        -0.000974      0.010686     -0.008498
     -6.94685      1.30927     -3.78572        -0.001795     -0.000726      0.007025
     -2.64288      1.30927     -3.78817        -0.001832     -0.000779      0.007008
     -7.67252      0.00000     -7.27831         0.009720     -0.000066      0.048270
     -3.36855      0.00000     -7.28075         0.010472      0.000073      0.048130
     -4.68166      0.00000     -4.82219        -0.008995      0.000020      0.007181
     -0.37769      0.00000     -4.82464        -0.008954     -0.000000      0.007210
     -6.14784      1.37290    -12.64234         0.039237      0.244637     -0.011393
     -1.84387      1.37290    -12.64479         0.009906     -0.009642     -0.000049
     -1.84387     -1.37290    -12.64479         0.038764      0.279600      0.001308
     -6.14784     -1.37290    -12.64234         0.009924      0.000061      0.002131
     -4.07467      3.33691     -5.05918        -0.011384      0.000107      0.028224
     -4.07467     -3.33691     -5.05918        -0.011281      0.000122      0.028397
     -0.47054     -1.24085    -16.02462        -0.001725      0.000519     -0.005045
     -4.77451     -1.24085    -16.02217         0.002438      0.001928     -0.010020
     -6.15248      1.96399     -6.12107         0.008719      0.002202      0.001782
     -1.84851      1.96399     -6.12352         0.008670      0.002272      0.001698
     -3.35784      3.33691    -11.48070         0.006008      0.000708     -0.059397
     -3.35784     -3.33691    -11.48070         0.140533      0.057577     -0.143787
     -2.47544     -3.33691     -1.79060        -0.000318      0.000055      0.011213
     -2.47544      3.33691     -1.79060        -0.000501     -0.000001      0.011064
     -2.47567      0.00000    -16.97784        -0.000568     -0.000145     -0.002439
      1.82830     -0.00000    -16.98029        -0.002660     -0.000663     -0.008220
     -4.67880      3.33691    -13.94375         0.132216      0.049143     -0.096618
     -4.67880     -3.33691    -13.94375        -0.010777      0.000985     -0.007602
     -4.77492      4.57766     -2.74315        -0.000123     -0.003915      0.009428
     -4.77492     -2.09615     -2.74315        -0.000072     -0.003840      0.009410
     -1.84851     -1.96399     -6.12352         0.008748     -0.002269      0.001678
     -6.15248     -1.96399     -6.12107         0.008718     -0.002414      0.001573
     -4.07205      0.00000    -13.70786         0.000347     -0.004903     -0.002185
      0.23192     -0.00000    -13.71031        -0.023586     -0.008868     -0.000961
     -6.19994      0.00000    -14.76743         0.006314      0.025800      0.043788
     -1.89597     -0.00000    -14.76988         0.007209      0.025917     -0.000761
     -1.89741     -3.33691     -3.99811         0.005157     -0.000036     -0.021543
     -1.89741      3.33691     -3.99811         0.005281      0.000017     -0.021424
     -4.56240      0.00000    -17.94466        -0.003588     -0.000675      0.014779
     -0.25843      0.00000    -17.94711         0.000671      0.002318      0.012864
     -4.56149      3.33691     -0.82056        -0.000400      0.000119     -0.012775
     -4.56149     -3.33691     -0.82056        -0.001576     -0.000349     -0.012105
     -8.21963      0.00000     -2.52417         0.018730      0.000069     -0.021204
     -3.91565     -0.00000     -2.52662         0.018636      0.000005     -0.021498
     -3.91546      3.33691    -16.23962         0.026566     -0.000108      0.002833
     -3.91546     -3.33691    -16.23962         0.021510     -0.008736      0.026632
     -6.19060     -0.00000     -6.03090        -0.015365      0.000053     -0.016084
     -1.88663      0.00000     -6.03335        -0.015406      0.000121     -0.015841
     -1.87061     -3.32010    -12.73511        -0.362806     -0.700354      0.235997
     -1.88145      3.33691    -12.73511        -0.002032      0.003942      0.031340
     -4.12280      3.33691     -7.24807         0.018940     -0.000465      0.051482
     -4.12280     -3.33691     -7.24807         0.019162     -0.000440      0.051586
     -6.28036     -0.00000     -9.85062        -0.010337      0.000936      0.139227
     -1.97639     -0.00000     -9.85307        -0.011177      0.001066      0.141015
     -4.14804      1.66927     -9.38148        -0.009896     -0.000511     -0.001761
     -4.14804     -5.00454     -9.38148        -0.008966      0.001500     -0.004518
     -4.14804      5.00454     -9.38148        -0.009556      0.000224     -0.001626
     -4.14804     -1.66927     -9.38148        -0.009685     -0.001586     -0.005282
     -4.12244      0.00000    -11.51302         0.006600      0.011129     -0.089996
      0.18153      0.00000    -11.51547         0.038786      0.017270     -0.087059
     -1.97651     -3.33691     -8.90854        -0.002077      0.000276     -0.153237
     -1.97651      3.33691     -8.90854        -0.002071      0.000011     -0.149872
 -----------------------------------------------------------------------------------
    total drift:                               -0.006290     -0.001143      0.006113
```

## Frequencies at the wave vectors that the supercell holds, in THz

(0.500, 0.500, 0.000): 0.17i 0.16i 0.90 0.90 1.30 1.31 1.48 1.48 1.92 1.93 2.08 2.08 2.37 2.39 2.53 2.55 2.67 2.70 2.96 2.97 3.04 3.06 3.10 3.12 3.22 3.25 3.27 3.27 3.43 3.45 3.56 3.56 3.74 3.75 3.94 3.94 4.27 4.28 4.44 4.45 4.60 4.61 4.73 4.73 4.88 4.89 5.17 5.17 5.32 5.32 5.44 5.45 5.74 5.74 5.83 5.83 6.11 6.12 6.28 6.29 6.70 6.70 6.97 6.97 7.19 7.19 7.34 7.34 7.40 7.40 7.48 7.48 7.56 7.58 8.07 8.09 8.30 8.30 8.54 8.54 8.75 8.75 8.90 8.91 9.33 9.34 9.47 9.47 10.33 10.33 10.46 10.48 10.75 10.75 10.85 10.85 10.93 10.96 11.44 11.44 12.79 12.79 13.37 13.37 13.63 13.63 14.40 14.41 14.66 14.66 14.72 14.72 15.18 15.18 16.23 16.23 16.60 16.62 17.93 17.95
